# Thermal expansion and heat capacity: Zn5Fe5Co5Br24O3, polymorph S526

The nominal charges in Zn5Fe5Co5Br24O3 are Zn +2, Fe +2, Co +2, Br -1 and O -2.

Thermal expansion and heat capacity of polymorph S526, from harmonic phonons in the learned potential
| At 300 K | Value | Error bar | The bar covers |
| --- | --- | --- | --- |
| Volume expansion, first order (10⁻⁶/K) | 59.7 | ±6.3 | supercell, mesh and strain; the two theories |
| Volume expansion, quasi-harmonic over volume (10⁻⁶/K) | 53.4 | ±6.3 | the two theories; the fit's range |
| Grüneisen parameter, αBV/Cv | 0.72 | ±0.08 | supercell, mesh and strain; the two theories |
| Cp (J/(K mol of atoms)) | 23.81 | ±0.07 | supercell, mesh and strain; the expansion's bar |
| Vibrational entropy (J/(K mol of atoms)) | 38.49 | ±0.02 | supercell, mesh and strain |
| Static bulk modulus (GPa) | 19.7 | ±0.1 | supercell, mesh and strain |
| Bulk modulus, quasi-harmonic over volume (GPa) | 18.5 | ±0.1 | the fit's range |
| Cp (J/(g K)) | 0.349 | ±0.001 | supercell, mesh and strain; the expansion's bar |
| Debye temperature of the hot limit, from the mean square frequency (K) | 352 | not calculated | nothing |

Linear expansion of S526 at 300 K, to first order (10⁻⁶/K)
| Run | Along a | Along b | Along c | Least principal value | Middle | Greatest |
| --- | --- | --- | --- | --- | --- | --- |
| Main | 18.2 | 12.8 | 30.1 | 10.9 | 17.0 | 31.8 |
| Repeated with other settings | 18.0 | 12.8 | 30.0 | 11.1 | 16.9 | 31.6 |

Against temperature
| T (K) | Volume expansion, first order (10⁻⁶/K) | Volume expansion, quasi-harmonic over volume (10⁻⁶/K) | Cp, first order (J/(g K)) | Bulk modulus, quasi-harmonic over volume (GPa) |
| --- | --- | --- | --- | --- |
| 100 | 48.3 | 46.3 | 0.257 | 19.1 |
| 200 | 57.3 | 53.2 | 0.327 | 18.7 |
| 300 | 59.7 | 53.4 | 0.349 | 18.5 |
| 400 | 60.6 | 51.9 | 0.359 | 18.3 |
| 600 | 61.3 | 47.2 | 0.370 | 18.3 |
| 900 | 61.7 | none | 0.379 | none |

Sources of the error bar on the first-order volume expansion of S526, added in quadrature
| Source | Arithmetic | Change (10⁻⁶/K) |
| --- | --- | --- |
| supercell, mesh and strain | 59.48 − 59.65 | −0.17 |
| the two theories | 53.39 − 59.65 | −6.26 |

Limits and warnings
No bar covers anharmonicity beyond the quasi-harmonic level or the functional's error.
The potential has no spins, so magnetic order, its heat capacity and its coupling to the lattice are left out.
In S526 42% of the rms force at 600 K isn't harmonic, so its values at that temperature and above are rough.
No separate long-range electric term is added to the phonons, so the splitting of longitudinal from transverse optical modes is missing at Γ and rough near it.
Values above room temperature assume that the phase survives.

Wall time and hardware
The relaxation and the phonons at rest, under strain and at each volume, with their tests, in the learned potential, for S526 (42 atoms in the cell): 15 s on one H100 and 20 CPU cores, both shared with up to five other calculations.
